# Inelastic neutron scattering: K8MnZn2Co2Cu2PtF24, polymorph S366

The nominal charges in K8MnZn2Co2Cu2PtF24 are K +1, Mn +2, Zn +2, Co +2, Cu +2, Pt +2 and F -1.

Inelastic neutron scattering of polymorph S366: peaks of a powder's coherent one-phonon spectrum at 20 K, from the learned potential's phonons, averaged over Q from 2 to 10 1/Å
A peak is a bin, 0.95 meV wide, that stands over three combined standard errors above the dip between it and any higher one. The search starts after the first bin that lies wholly above 0.1 THz, and at most the ten highest are listed.
| Energy (meV) | THz | S (fm² per meV and atom) | Standard error of S over ten batches of directions |
| --- | --- | --- | --- |
| 6.2 | 1.49 | 0.1520 | ±0.0050 |
| 8.1 | 1.95 | 0.1515 | ±0.0041 |
| 13.7 | 3.32 | 0.1531 | ±0.0013 |
| 19.4 | 4.70 | 0.1127 | ±0.0017 |
| 25.1 | 6.07 | 0.1008 | ±0.0013 |
| 32.7 | 7.91 | 0.0538 | ±0.0007 |
| 36.5 | 8.82 | 0.0378 | ±0.0008 |
| 39.3 | 9.51 | 0.0370 | ±0.0007 |
| 51.7 | 12.49 | 0.0190 | ±0.0004 |
| 69.7 | 16.85 | 0.0232 | ±0.0003 |

Limits and warnings
The bars cover the sampling alone. Incoherent scattering, absorption, scattering by several phonons and the modes' widths are left out, as is which Q and E an instrument can reach.
In S366 50% of the rms force at 600 K isn't harmonic, so its values at that temperature and above are rough.
For K in S366 47% of the rms force isn't harmonic at 300 K, so that element's motion is rough from there.
No separate long-range electric term is added to the phonons, so the splitting of longitudinal from transverse optical modes is missing at Γ and rough near it.
The potential has no spins, and magnetic scattering is left out.

Wall time and hardware
The phonons, the pair distributions and the neutron spectra together, in the learned potential, for S366 (40 atoms in the cell): 29 s on one H100 and 20 CPU cores, both shared with up to five other calculations.
